# Elastic constants: AcV9Sn2, polymorph F1 (part 1 of 2)

AcV9Sn2 is treated as an alloy, with no charges.

## Elastic constants of AcV9Sn2, polymorph F1

The elastic tensor says how hard the crystal is to deform in each way, and so whether it is mechanically stable, how stiff a polycrystal or a film of it would be, and how fast sound travels in it. It is found here by straining the cell a little, relaxing the atoms and reading the stress.

This polymorph has several orderings, and the values are for one of them: F1-1, 12 atoms in P-3m1, standing for 86% of the weight at 300 K.

### The set-up

The calculations are in VASP, with the projector augmented-wave method, plane waves up to 600 eV and r²SCAN+rVV10. The cell has 12 atoms, and its k-mesh is 15×15×5, centred on Γ. Since it is treated as a metal, as this cell has no gap at rest in this functional, the levels are filled by linear tetrahedra, without Blöchl's correction and ignoring SIGMA, and the strains are twice the usual ones. Both lessen the swing of the shear constants with the mesh. There is no spin–orbit coupling. Every distorted cell keeps that mesh and the same Fourier grids, of which the finer is 64×64×192, so that the errors of the grids cancel between cells. VASP calculates one fixed geometry at a time, which is called a point, and a quasi-Newton optimiser outside it moves the atoms between points, with a first guess at the curvatures that it corrects as it goes. The spins are in the lowest collinear order that fits this cell. A larger cell may hold a lower one. The cell's moment is 2.58 μB, and the moments within the atoms' spheres are 1.37, -1.14, -0.05, -0.05, -1.14, 1.37, 0.49, 0.57, 0.57 μB on V.

These settings move the minimum a little, so the cell was relaxed again, from where an earlier relaxation had ended, and then the atoms alone. The points' volumes were 216.66, 216.66, 216.68, 216.51, 216.51, 216.51, 216.51, 216.51, 216.51, 216.51, 216.51, 216.51, 216.51 and 216.51 Å³. A soft crystal's stress depends strongly on where its atoms sit, so the limit on forces is 3 meV/Å, or 6 after eight points. VASP's input for the last of these points was:

```
ENCUT = 600
PREC = Normal
LASPH = True
GGA_COMPAT = False
LMAXMIX = 6
LREAL = False
ISIF = 2
ALGO = Normal
EDIFF = 6e-07
NELM = 55
NELMIN = 14
NBANDS = 90
ISMEAR = -4
SIGMA = 0.03
NGXF = 64
NGYF = 64
NGZF = 192
NGX = 30
NGY = 30
NGZ = 90
AMIX = 0.2
AMIX_MAG = 0.6
BMIX_MAG = 0.3
AMIN = 0.03
ISPIN = 2
MAGMOM = 1.389 -1.151 0.0 0.0 -1.151 1.389 0.556 0.537 0.537 0.0 0.0 0.0
METAGGA = R2SCAN
LUSE_VDW = True
IVDW_NL = 2
BPARAM = 11.95
CPARAM = 0.0093
```

The run was last resumed at point 2, which starts the electrons afresh. There they settled in these cycles, whose columns are the step, the energy in eV, its change, the change of the band energy, the number of evaluations, and the residuals of the orbitals and of the density:

```
DAV:   1     0.477635167596E+04    0.47764E+04   -0.61918E+04 69858   0.852E+03
DAV:   2     0.145286096939E+04   -0.33235E+04   -0.32051E+04 80289   0.278E+03
DAV:   3     0.973940917101E+02   -0.13555E+04   -0.13204E+04 83907   0.153E+03
DAV:   4    -0.245088094812E+03   -0.34248E+03   -0.33043E+03 85014   0.812E+02
DAV:   5    -0.311591434178E+03   -0.66503E+02   -0.63322E+02 80820   0.384E+02
DAV:   6    -0.335363489209E+03   -0.23772E+02   -0.22879E+02 85680   0.222E+02    0.470E+01
DAV:   7    -0.265626771641E+03    0.69737E+02   -0.95729E+01 85518   0.133E+02    0.375E+01
DAV:   8    -0.261587217423E+03    0.40396E+01   -0.70110E+01 85680   0.898E+01    0.277E+01
DAV:   9    -0.266515657913E+03   -0.49284E+01   -0.26164E+01 85671   0.566E+01    0.311E+01
DAV:  10    -0.263729406260E+03    0.27863E+01   -0.29157E+01 77868   0.618E+01    0.237E+01
DAV:  11    -0.261434803576E+03    0.22946E+01   -0.10884E+01 85662   0.301E+01    0.195E+01
DAV:  12    -0.262318452825E+03   -0.88365E+00   -0.31809E+00 85518   0.214E+01    0.203E+01
DAV:  13    -0.261091056991E+03    0.12274E+01   -0.64862E+00 78831   0.274E+01    0.140E+01
DAV:  14    -0.260887206752E+03    0.20385E+00   -0.10971E+01 83097   0.310E+01    0.862E+00
DAV:  15    -0.261230377771E+03   -0.34317E+00   -0.26845E+00 84987   0.178E+01    0.760E+00
DAV:  16    -0.261239501930E+03   -0.91242E-02   -0.86885E-01 85473   0.106E+01    0.524E+00
DAV:  17    -0.261168091093E+03    0.71411E-01   -0.94742E-01 81936   0.920E+00    0.286E+00
DAV:  18    -0.261236480622E+03   -0.68390E-01   -0.57443E-01 84348   0.683E+00    0.199E+00
DAV:  19    -0.261234136850E+03    0.23438E-02   -0.17305E-01 84735   0.489E+00    0.183E+00
DAV:  20    -0.261229664012E+03    0.44728E-02   -0.84960E-02 85653   0.267E+00    0.162E+00
DAV:  21    -0.261231459745E+03   -0.17957E-02   -0.44478E-02 83844   0.205E+00    0.144E+00
DAV:  22    -0.261251168354E+03   -0.19709E-01   -0.25382E-01 74205   0.481E+00    0.114E+00
DAV:  23    -0.261255762442E+03   -0.45941E-02   -0.73109E-02 85671   0.284E+00    0.850E-01
DAV:  24    -0.261255957034E+03   -0.19459E-03   -0.34592E-02 85176   0.167E+00    0.746E-01
DAV:  25    -0.261260625100E+03   -0.46681E-02   -0.30803E-02 85473   0.133E+00    0.600E-01
DAV:  26    -0.261261822484E+03   -0.11974E-02   -0.25604E-02 83313   0.149E+00    0.396E-01
DAV:  27    -0.261263167176E+03   -0.13447E-02   -0.16310E-02 85680   0.107E+00    0.290E-01
DAV:  28    -0.261263928549E+03   -0.76137E-03   -0.81359E-03 85671   0.840E-01    0.235E-01
DAV:  29    -0.261264521479E+03   -0.59293E-03   -0.55914E-03 82017   0.634E-01    0.166E-01
DAV:  30    -0.261264902120E+03   -0.38064E-03   -0.39657E-03 83592   0.634E-01    0.103E-01
DAV:  31    -0.261265147464E+03   -0.24534E-03   -0.22484E-03 78507   0.413E-01    0.911E-02
DAV:  32    -0.261265364379E+03   -0.21692E-03   -0.17786E-03 75636   0.352E-01    0.671E-02
DAV:  33    -0.261265530723E+03   -0.16634E-03   -0.17157E-03 77355   0.297E-01    0.486E-02
DAV:  34    -0.261265614311E+03   -0.83588E-04   -0.79759E-04 67518   0.309E-01    0.441E-02
DAV:  35    -0.261265690655E+03   -0.76344E-04   -0.55683E-04 62685   0.169E-01    0.353E-02
DAV:  36    -0.261265745861E+03   -0.55206E-04   -0.40261E-04 56403   0.183E-01    0.259E-02
DAV:  37    -0.261265790542E+03   -0.44681E-04   -0.36505E-04 64773   0.144E-01    0.213E-02
DAV:  38    -0.261265826291E+03   -0.35749E-04   -0.30890E-04 59589   0.155E-01    0.139E-02
DAV:  39    -0.261265850568E+03   -0.24277E-04   -0.21796E-04 49851   0.127E-01    0.119E-02
DAV:  40    -0.261265869083E+03   -0.18515E-04   -0.17150E-04 56016   0.115E-01    0.123E-02
DAV:  41    -0.261265877179E+03   -0.80962E-05   -0.82560E-05 46926   0.944E-02    0.150E-02
DAV:  42    -0.261265880760E+03   -0.35810E-05   -0.47646E-05 41346   0.731E-02    0.189E-02
DAV:  43    -0.261265879983E+03    0.77723E-06   -0.23170E-05 40338   0.592E-02
```

For each point the next listing has VASP's last cycle, its energy in eV and its stress, and then the largest force. The stress is in kbar, in the order xx, yy, zz, xy, yz, zx, and is positive in compression. Below, stresses are multiplied by −0.1, to be in GPa and positive in tension, and are put in the order xx, yy, zz, yz, xz, xy.

```
point 1
DAV:  63    -0.261265918493E+03   -0.32000E-05   -0.30002E-05 41808   0.702E-02
   1 F= -.26126592E+03 E0= -.26126592E+03  d E =0.000000E+00  mag=     2.5933
  in kB     -14.57751   -14.57751   -17.82804    -0.00000     0.00000    -0.00000
  largest force 94.6 meV/Å
point 2
DAV:  43    -0.261265879983E+03    0.77723E-06   -0.23170E-05 40338   0.592E-02
   1 F= -.26126588E+03 E0= -.26126588E+03  d E =0.000000E+00  mag=     2.5868
  in kB     -14.25835   -14.25835   -17.51410    -0.00000     0.00000    -0.00000
  largest force 89.0 meV/Å
point 3
DAV:  30    -0.261268163449E+03   -0.49856E-06   -0.47784E-06 40482   0.254E-02
   1 F= -.26126816E+03 E0= -.26126816E+03  d E =0.000000E+00  mag=     2.5648
  in kB     -15.59338   -15.59338   -14.18714    -0.00000     0.00000    -0.00000
  largest force 9.5 meV/Å
point 4
DAV:  12    -0.261268259820E+03   -0.39989E-06   -0.53902E-06 43281   0.299E-02
   1 F= -.26126826E+03 E0= -.26126826E+03  d E =0.000000E+00  mag=     2.5702
  in kB     -14.36065   -14.36065   -14.60971    -0.00000     0.00000     0.00000
  largest force 6.7 meV/Å
point 5
DAV:   6    -0.261268260434E+03   -0.98044E-07   -0.47263E-07 30231   0.175E-02
   1 F= -.26126826E+03 E0= -.26126826E+03  d E =0.000000E+00  mag=     2.5706
  in kB     -14.34933   -14.34933   -14.53536    -0.00000     0.00000    -0.00000
  largest force 7.0 meV/Å
point 6
DAV:   9    -0.261268250091E+03   -0.28145E-06   -0.20333E-06 40626   0.225E-02
   1 F= -.26126825E+03 E0= -.26126825E+03  d E =0.000000E+00  mag=     2.5711
  in kB     -14.26075   -14.26075   -14.31749    -0.00000     0.00000    -0.00000
  largest force 3.0 meV/Å
point 7
DAV:   6    -0.261268248844E+03   -0.26866E-07   -0.45777E-06 51660   0.486E-02
   1 F= -.26126825E+03 E0= -.26126825E+03  d E =0.000000E+00  mag=     2.5716
  in kB     -14.23089   -14.23089   -14.37234    -0.00000    -0.00000    -0.00000
  largest force 7.8 meV/Å
point 8
DAV:   7    -0.261268260104E+03   -0.47710E-06   -0.27106E-06 45648   0.311E-02
   1 F= -.26126826E+03 E0= -.26126826E+03  d E =0.000000E+00  mag=     2.5729
  in kB     -14.29913   -14.29913   -14.44328    -0.00000     0.00000    -0.00000
  largest force 7.2 meV/Å
point 9
DAV:  14    -0.261268258335E+03   -0.18899E-07   -0.14357E-07 27846   0.909E-03
   1 F= -.26126826E+03 E0= -.26126826E+03  d E =0.000000E+00  mag=     2.5722
  in kB     -14.31272   -14.31272   -14.37965    -0.00000     0.00000    -0.00000
  largest force 4.4 meV/Å
point 10
DAV:  14    -0.261268261520E+03   -0.27310E-07   -0.13979E-07 27846   0.914E-03
   1 F= -.26126826E+03 E0= -.26126826E+03  d E =0.000000E+00  mag=     2.5728
  in kB     -14.30645   -14.30645   -14.39365    -0.00000     0.00000    -0.00000
  largest force 3.7 meV/Å
point 11
DAV:  14    -0.261268236443E+03   -0.10238E-06   -0.11120E-06 34740   0.196E-02
   1 F= -.26126824E+03 E0= -.26126824E+03  d E =0.000000E+00  mag=     2.5811
  in kB     -14.39881   -14.39881   -14.60039    -0.00000     0.00000    -0.00000
  largest force 16.3 meV/Å
point 12
DAV:  14    -0.261268265763E+03   -0.16636E-07   -0.21970E-07 28386   0.115E-02
   1 F= -.26126827E+03 E0= -.26126827E+03  d E =0.000000E+00  mag=     2.5760
  in kB     -14.33029   -14.33029   -14.39968    -0.00000     0.00000    -0.00000
  largest force 7.3 meV/Å
point 13
DAV:  14    -0.261268266067E+03   -0.15803E-07   -0.15310E-07 27846   0.872E-03
   1 F= -.26126827E+03 E0= -.26126827E+03  d E =0.000000E+00  mag=     2.5775
  in kB     -14.36901   -14.36901   -14.50622    -0.00000     0.00000    -0.00000
  largest force 2.6 meV/Å
point 14
DAV:  14    -0.261268266182E+03   -0.13504E-07   -0.54409E-08 27846   0.546E-03
   1 F= -.26126827E+03 E0= -.26126827E+03  d E =0.000000E+00  mag=     2.5775
  in kB     -14.37359   -14.37359   -14.51494     0.00000    -0.00000    -0.00000
  largest force 3.2 meV/Å
```

The last point's cell, and its atoms' positions in Å and forces in eV/Å, follow. The atoms are in the order 9 V, 2 Sn and 1 Ac.

```
  volume of cell :      216.51
      direct lattice vectors                 reciprocal lattice vectors
     4.376209300 -0.000000029  0.000000000     0.228508267  0.131929308 -0.000000000
    -2.188104625  3.789908440  0.000000000     0.000000002  0.263858618 -0.000000000
     0.000000000  0.000000000 13.054211570    -0.000000000 -0.000000000  0.076603631

 POSITION                                       TOTAL-FORCE (eV/Angst)
 -----------------------------------------------------------------------------------
      0.00000      2.52661      9.92364        -0.000000     -0.000000      0.001278
      0.00000      2.52661      1.58462         0.000000     -0.000000      0.003192
      0.00000      2.52661     12.25589        -0.000000     -0.000000      0.002510
      2.18810      1.26330      0.79832         0.000000      0.000000     -0.002510
      2.18810      1.26330     11.46959        -0.000000      0.000000     -0.003192
      2.18810      1.26330      3.13058         0.000000      0.000000     -0.001278
      0.00000      0.00000      0.00000         0.000000      0.000000      0.000000
      0.00000      0.00000     10.48919         0.000000      0.000000      0.001336
      0.00000      0.00000      2.56502         0.000000      0.000000     -0.001336
      0.00000      2.52661      4.32073         0.000000      0.000000      0.001717
      2.18810      1.26330      8.73348        -0.000000      0.000000     -0.001717
      0.00000      0.00000      6.52711         0.000000      0.000000      0.000000
 -----------------------------------------------------------------------------------
    total drift:                               -0.000000      0.000000     -0.000000
```

This is the unstrained structure of polymorph F1. Reduced by its symmetry, with the conventional cell in Å and degrees and one atom of each site, it is:

```
P-3m1; a 4.376, b 4.376, c 13.054, α 90.0, β 90.0, γ 120.0
Ac 1b 0.000 0.000 0.500
V 2d 0.333 0.667 0.760
V 2d 0.333 0.667 0.121
V 2d 0.333 0.667 0.939
V 1a 0.000 0.000 0.000
V 2c 0.000 0.000 0.804
Sn 2d 0.333 0.667 0.331
Ac has 14 neighbours at 3.35–4.38 Å; V has 7 to 14 neighbours at 2.33–2.99 Å, not counting longer bonds; Sn has 10 neighbours at
  2.74–3.35 Å.
```

Tensors and directions refer to the frame that has x along a and z along c. In it the conventional cell's vectors, in Å, are:

```
a = 4.3762 0.0000 0.0000
b = -2.1881 3.7899 0.0000
c = 0.0000 0.0000 13.0542
```

### The strained cells

Hooke's law in Voigt's notation is σ = C ε, where the indices 1 to 6 stand for xx, yy, zz, yz, xz and xy, and a shear is the engineering strain, twice the tensor's entry. The symmetry of this cell leaves 6 independent constants. Each strain gives six stresses, and 2 strains fix them all. Each is taken with both signs, and half the difference of the two stresses is used, which cancels the stress at rest and the term of second order. In each run the first point has the atoms carried along by the strain, and the later ones relax them at a fixed cell. The last geometry is calculated again, from its own orbitals, since the stress settles later than the energy. The forces' change between such repeats is their noise, and can take them a little over the limit.

Strain 1 is ε₃ = 2%, ε₄ = 3%.

```
point 1
DAV:  47    -0.261181927603E+03   -0.26185E-06   -0.30567E-06 87552   0.325E-02
   1 F= -.26118193E+03 E0= -.26118193E+03  d E =0.000000E+00  mag=     2.8442
  in kB     -31.38388   -23.63800   -43.35010     0.00000   -18.65099    -0.00000
  largest force 225.3 meV/Å
point 2
DAV:  41    -0.261182197570E+03   -0.15739E-06   -0.24224E-05115224   0.597E-02
   1 F= -.26118220E+03 E0= -.26118220E+03  d E =0.000000E+00  mag=     2.8615
  in kB     -33.97520   -26.16685   -46.08362     0.00000   -18.64195    -0.00000
  largest force 216.1 meV/Å
point 3
DAV:  35    -0.261191216574E+03   -0.30597E-06   -0.21673E-06100704   0.207E-02
   1 F= -.26119122E+03 E0= -.26119122E+03  d E =0.000000E+00  mag=     2.8345
  in kB     -32.72402   -25.42177   -38.92198     0.00000   -18.42139    -0.00000
  largest force 27.5 meV/Å
point 4
DAV:  52    -0.261191219620E+03   -0.56974E-07   -0.20191E-06106464   0.220E-02
   1 F= -.26119122E+03 E0= -.26119122E+03  d E =0.000000E+00  mag=     2.8326
  in kB     -32.85771   -25.55579   -39.07168     0.00000   -18.43208    -0.00000
  largest force 27.7 meV/Å
point 5
DAV:  14    -0.261191475792E+03   -0.36090E-06   -0.25622E-06100488   0.212E-02
   1 F= -.26119148E+03 E0= -.26119148E+03  d E =0.000000E+00  mag=     2.8507
  in kB     -33.21245   -25.75607   -40.00255     0.00000   -18.53614    -0.00000
  largest force 8.9 meV/Å
point 6
DAV:   9    -0.261191468666E+03   -0.29113E-06   -0.45480E-06136056   0.294E-02
   1 F= -.26119147E+03 E0= -.26119147E+03  d E =0.000000E+00  mag=     2.8461
  in kB     -33.11981   -25.57899   -39.68737     0.00000   -18.51615    -0.00000
  largest force 2.1 meV/Å
point 7
DAV:  14    -0.261191468695E+03    0.41000E-08   -0.97899E-08 70020   0.689E-03
   1 F= -.26119147E+03 E0= -.26119147E+03  d E =0.000000E+00  mag=     2.8460
  in kB     -33.14861   -25.60647   -39.74998     0.00000   -18.51752    -0.00000
  largest force 9.4 meV/Å
```

The last point's cell, positions and forces are:

```
  volume of cell :      220.79
      direct lattice vectors                 reciprocal lattice vectors
     4.376209300 -0.000000029  0.000000000     0.228508267  0.131958417 -0.001940565
    -2.188104625  3.789908414  0.056848600     0.000000002  0.263916837 -0.003881130
     0.000000000  0.195813200 13.315295800    -0.000000000 -0.001126772  0.075118169

 POSITION                                       TOTAL-FORCE (eV/Angst)
 -----------------------------------------------------------------------------------
      0.00000      2.68183     10.17972        -0.000000     -0.004801     -0.008024
      0.00000      2.54892      1.66590        -0.000000     -0.001102      0.000737
      0.00000      2.70931     12.53970        -0.000000     -0.000656     -0.003764
      2.18810      1.27641      0.83244         0.000000      0.000656      0.003764
      2.18810      1.43680     11.70624         0.000000      0.001102     -0.000737
      2.18810      1.30390      3.19243         0.000000      0.004801      0.008024
      0.00000      0.00000      0.00000         0.000000     -0.000000     -0.000000
      0.00000      0.16328     10.72045        -0.000000     -0.001249     -0.007345
      2.18810      3.82244      2.65170         0.000000      0.001249      0.007345
      0.00000      2.57797      4.42815         0.000000      0.000527      0.000630
      2.18810      1.40776      8.94399        -0.000000     -0.000527     -0.000630
      0.00000      0.09791      6.65765         0.000000     -0.000000      0.000000
 -----------------------------------------------------------------------------------
    total drift:                                0.000000     -0.000000      0.000000
```

Strain 1 reversed is ε₃ = −2%, ε₄ = −3%.

```
point 1
DAV:  53    -0.261172798422E+03   -0.40270E-06   -0.28978E-06100470   0.203E-02
   1 F= -.26117280E+03 E0= -.26117280E+03  d E =0.000000E+00  mag=     2.4919
  in kB       5.49102    -2.46240    26.51091    -0.00000    20.82613     0.00000
  largest force 210.9 meV/Å
point 2
DAV:  22    -0.261182592444E+03   -0.27397E-06   -0.38764E-06111520   0.297E-02
   1 F= -.26118259E+03 E0= -.26118259E+03  d E =0.000000E+00  mag=     2.5411
  in kB       5.17853    -3.09948    19.61341    -0.00000    20.74445     0.00000
  largest force 25.8 meV/Å
point 3
DAV:  11    -0.261182718451E+03   -0.22605E-06   -0.48788E-06113010   0.277E-02
   1 F= -.26118272E+03 E0= -.26118272E+03  d E =0.000000E+00  mag=     2.5399
  in kB       4.84073    -3.23951    19.82799    -0.00000    20.79739     0.00000
  largest force 6.6 meV/Å
point 4
DAV:  10    -0.261182717458E+03   -0.18429E-06   -0.13279E-06 92790   0.202E-02
   1 F= -.26118272E+03 E0= -.26118272E+03  d E =0.000000E+00  mag=     2.5387
  in kB       5.02054    -3.27007    19.82824    -0.00000    20.75417     0.00000
  largest force 10.0 meV/Å
point 5
DAV:  14    -0.261182722420E+03   -0.35569E-07   -0.27903E-07 72960   0.127E-02
   1 F= -.26118272E+03 E0= -.26118272E+03  d E =0.000000E+00  mag=     2.5399
  in kB       4.91663    -3.19446    19.82648    -0.00000    20.79341     0.00000
  largest force 9.5 meV/Å
point 6
DAV:  44    -0.261182694568E+03   -0.29500E-05   -0.32410E-05107240   0.648E-02
   1 F= -.26118269E+03 E0= -.26118269E+03  d E =0.000000E+00  mag=     2.5341
  in kB       4.70636    -3.40568    19.56377    -0.00000    20.79312     0.00000
  largest force 6.3 meV/Å
point 7
DAV:  44    -0.261182694581E+03   -0.29797E-05   -0.32411E-05107240   0.648E-02
   1 F= -.26118269E+03 E0= -.26118269E+03  d E =0.000000E+00  mag=     2.5341
  in kB       4.70636    -3.40568    19.56377    -0.00000    20.79312     0.00000
  largest force 6.3 meV/Å
point 8
DAV:  47    -0.261182676456E+03   -0.41344E-06   -0.23668E-06 97290   0.211E-02
   1 F= -.26118268E+03 E0= -.26118268E+03  d E =0.000000E+00  mag=     2.5322
  in kB       4.96732    -3.12314    20.00605    -0.00000    20.79371     0.00000
  largest force 8.1 meV/Å
point 9
DAV:  15    -0.261182719731E+03   -0.39610E-06   -0.34462E-06101580   0.235E-02
   1 F= -.26118272E+03 E0= -.26118272E+03  d E =0.000000E+00  mag=     2.5363
  in kB       4.93439    -3.22982    19.86168    -0.00000    20.77235     0.00000
  largest force 7.9 meV/Å
point 10
DAV:  14    -0.261182721241E+03   -0.71486E-08   -0.21137E-07 72970   0.107E-02
   1 F= -.26118272E+03 E0= -.26118272E+03  d E =0.000000E+00  mag=     2.5377
  in kB       4.85114    -3.21498    19.89140    -0.00000    20.79190     0.00000
  largest force 6.3 meV/Å
point 11
DAV:  14    -0.261182722043E+03   -0.32553E-07   -0.25243E-07 72960   0.130E-02
   1 F= -.26118272E+03 E0= -.26118272E+03  d E =0.000000E+00  mag=     2.5381
  in kB       4.92213    -3.24109    19.87127    -0.00000    20.77008     0.00000
  largest force 12.5 meV/Å
point 12
DAV:  50    -0.261182712834E+03    0.55788E-07   -0.31239E-06 99190   0.221E-02
   1 F= -.26118271E+03 E0= -.26118271E+03  d E =0.000000E+00  mag=     2.5359
  in kB       4.82271    -3.24249    19.86106    -0.00000    20.78406     0.00000
  largest force 1.6 meV/Å
point 13
DAV:  14    -0.261182720413E+03   -0.33440E-07   -0.45564E-07 76160   0.168E-02
   1 F= -.26118272E+03 E0= -.26118272E+03  d E =0.000000E+00  mag=     2.5374
  in kB       4.86709    -3.19637    19.87313    -0.00000    20.78150     0.00000
  largest force 1.7 meV/Å
```

The last point's cell, positions and forces are:

```
  volume of cell :      212.13
      direct lattice vectors                 reciprocal lattice vectors
     4.376209300 -0.000000029 -0.000000000     0.228508267  0.131959605  0.002019790
    -2.188104625  3.789908414 -0.056848600     0.000000002  0.263919214  0.004039580
     0.000000000 -0.195813200 12.793127400     0.000000000  0.001172773  0.078184920

 POSITION                                       TOTAL-FORCE (eV/Angst)
 -----------------------------------------------------------------------------------
      0.00000      2.37737      9.65806        -0.000000     -0.001233     -0.000022
      0.00000      2.50235      1.51454         0.000000      0.000059     -0.001681
      0.00000      2.34431     11.96050         0.000000      0.000149     -0.001438
      2.18810      1.24979      0.77578        -0.000000     -0.000149      0.001438
      2.18810      1.09175     11.22174        -0.000000     -0.000059      0.001681
      2.18810      1.21672      3.07821         0.000000      0.001233      0.000022
      0.00000      0.00000      0.00000         0.000000      0.000000     -0.000000
      2.18810      3.63172     10.20429        -0.000000     -0.000856     -0.000223
      0.00000     -0.03763      2.53199         0.000000      0.000856      0.000223
      0.00000      2.46934      4.21885         0.000000      0.000173      0.000950
      2.18810      1.12475      8.51743        -0.000000     -0.000173     -0.000950
      0.00000     -0.09791      6.39656         0.000000      0.000000     -0.000000
 -----------------------------------------------------------------------------------
    total drift:                                0.000000     -0.000000      0.000000
```

Strain 2 is ε₁ = 2%.

```
point 1
DAV:  51    -0.261215537602E+03   -0.31527E-06   -0.31018E-06106452   0.201E-02
   1 F= -.26121554E+03 E0= -.26121554E+03  d E =0.000000E+00  mag=     2.6458
  in kB     -53.21753   -28.53029   -28.36612     0.00000    -2.45624    -0.00000
  largest force 85.4 meV/Å
point 2
DAV:  18    -0.261219792504E+03   -0.24807E-06   -0.48796E-06108648   0.229E-02
   1 F= -.26121979E+03 E0= -.26121979E+03  d E =0.000000E+00  mag=     2.6264
  in kB     -49.64250   -28.82109   -27.05273     0.00000    -2.53749    -0.00000
  largest force 33.8 meV/Å
point 3
DAV:  13    -0.261220029905E+03   -0.23087E-06   -0.41549E-06103716   0.199E-02
   1 F= -.26122003E+03 E0= -.26122003E+03  d E =0.000000E+00  mag=     2.6275
  in kB     -50.20038   -28.45821   -27.01593     0.00000    -2.43540    -0.00000
  largest force 4.2 meV/Å
point 4
DAV:  47    -0.261219536693E+03    0.21354E-05   -0.79056E-06 96744   0.418E-02
   1 F= -.26121954E+03 E0= -.26121954E+03  d E =0.000000E+00  mag=     2.5965
  in kB     -50.87535   -29.21811   -28.31037     0.00000    -2.43904    -0.00000
  largest force 20.3 meV/Å
point 5
DAV:  46    -0.261220017666E+03   -0.47062E-06   -0.55745E-06107664   0.209E-02
   1 F= -.26122002E+03 E0= -.26122002E+03  d E =0.000000E+00  mag=     2.6297
  in kB     -50.70602   -28.94181   -27.46325     0.00000    -2.44180    -0.00000
  largest force 6.0 meV/Å
point 6
DAV:   9    -0.261220033971E+03   -0.53265E-06   -0.47027E-06126876   0.284E-02
   1 F= -.26122003E+03 E0= -.26122003E+03  d E =0.000000E+00  mag=     2.6296
  in kB     -50.14437   -28.56005   -27.08856     0.00000    -2.46930    -0.00000
  largest force 4.3 meV/Å
point 7
DAV:  18    -0.261214515324E+03   -0.35248E-06   -0.33944E-06106116   0.192E-02
   1 F= -.26121452E+03 E0= -.26121452E+03  d E =0.000000E+00  mag=     2.6482
  in kB     -49.44026   -31.35590   -28.31759     0.00000    -2.84097    -0.00000
  largest force 133.0 meV/Å
point 8
DAV:  17    -0.261220025696E+03   -0.49136E-06   -0.47197E-06110604   0.225E-02
   1 F= -.26122003E+03 E0= -.26122003E+03  d E =0.000000E+00  mag=     2.6304
  in kB     -50.14574   -28.74618   -27.14647     0.00000    -2.45180    -0.00000
  largest force 7.0 meV/Å
point 9
DAV:  14    -0.261220029640E+03   -0.18365E-07   -0.17734E-07 82992   0.856E-03
   1 F= -.26122003E+03 E0= -.26122003E+03  d E =0.000000E+00  mag=     2.6297
  in kB     -50.10367   -28.62947   -27.07289     0.00000    -2.45714    -0.00000
  largest force 3.4 meV/Å
point 10
DAV:  14    -0.261220028462E+03   -0.75015E-08   -0.11205E-07 66996   0.795E-03
   1 F= -.26122003E+03 E0= -.26122003E+03  d E =0.000000E+00  mag=     2.6301
  in kB     -50.07612   -28.62502   -27.10092     0.00000    -2.46993    -0.00000
  largest force 5.3 meV/Å
point 11
DAV:  14    -0.261220027716E+03   -0.38228E-07   -0.14963E-07 66456   0.913E-03
   1 F= -.26122003E+03 E0= -.26122003E+03  d E =0.000000E+00  mag=     2.6299
  in kB     -50.04165   -28.58751   -27.08961     0.00000    -2.46845    -0.00000
  largest force 6.4 meV/Å
point 12
DAV:  14    -0.261220031482E+03   -0.62719E-08   -0.18418E-07 65664   0.869E-03
   1 F= -.26122003E+03 E0= -.26122003E+03  d E =0.000000E+00  mag=     2.6299
  in kB     -50.04886   -28.56867   -27.02148     0.00000    -2.46566    -0.00000
  largest force 7.1 meV/Å
point 13
DAV:  14    -0.261219855016E+03   -0.12607E-06   -0.14039E-06 95232   0.167E-02
   1 F= -.26121986E+03 E0= -.26121986E+03  d E =0.000000E+00  mag=     2.6310
  in kB     -49.97290   -28.31151   -26.23730     0.00000    -2.47602    -0.00000
  largest force 39.4 meV/Å
point 14
DAV:  14    -0.261220044843E+03   -0.10828E-06   -0.52190E-07 87372   0.139E-02
   1 F= -.26122004E+03 E0= -.26122004E+03  d E =0.000000E+00  mag=     2.6303
  in kB     -50.03619   -28.49573   -26.89773     0.00000    -2.46200    -0.00000
  largest force 5.8 meV/Å
point 15
DAV:  14    -0.261219903089E+03   -0.17815E-07   -0.56200E-07 86964   0.161E-02
   1 F= -.26121990E+03 E0= -.26121990E+03  d E =0.000000E+00  mag=     2.6290
  in kB     -50.00442   -28.28889   -26.30613     0.00000    -2.43756    -0.00000
  largest force 34.9 meV/Å
point 16
DAV:  14    -0.261220039655E+03   -0.70435E-07   -0.38295E-07 87120   0.124E-02
   1 F= -.26122004E+03 E0= -.26122004E+03  d E =0.000000E+00  mag=     2.6299
  in kB     -50.02061   -28.44464   -26.80342     0.00000    -2.46422    -0.00000
  largest force 4.6 meV/Å
point 17
DAV:  14    -0.261219883372E+03   -0.34437E-07   -0.68360E-07 87138   0.186E-02
   1 F= -.26121988E+03 E0= -.26121988E+03  d E =0.000000E+00  mag=     2.6267
  in kB     -50.01660   -28.17079   -26.32447     0.00000    -2.41509    -0.00000
  largest force 31.6 meV/Å
point 18
DAV:  52    -0.261220018140E+03   -0.37314E-06   -0.22718E-06 89064   0.158E-02
   1 F= -.26122002E+03 E0= -.26122002E+03  d E =0.000000E+00  mag=     2.6265
  in kB     -50.07807   -28.60459   -27.02401     0.00000    -2.46647    -0.00000
  largest force 5.0 meV/Å
point 19
DAV:  14    -0.261220028260E+03   -0.18474E-06   -0.11287E-06 87444   0.117E-02
   1 F= -.26122003E+03 E0= -.26122003E+03  d E =0.000000E+00  mag=     2.6289
  in kB     -50.10604   -28.62758   -27.10626     0.00000    -2.46573    -0.00000
  largest force 5.6 meV/Å
```
